# Carrier masses: SrMnAg2I8, polymorph S19

The nominal charges in SrMnAg2I8 are Sr +2, Mn +4, Ag +1 and I -1.

Band edges (VASP, r²SCAN+U without spin–orbit coupling; interpolated by BoltzTraP2)
| State | Share that it stands for at 300 K | k-points | Valence top (eV) | Conduction bottom (eV) | Gap (eV) | Fit's miss at held-out points (meV) |
| --- | --- | --- | --- | --- | --- | --- |
| S19 | 1.00 | 182 | 2.779 | 3.718 | 0.939 | 2.2 |

Spins
U − J is 1.8 eV on Mn d, as fixed by matching HSE06's moment in this compound. The moments were started parallel, as in the lowest of the calculated orders that fit this cell, and the cell ended with 10.0 μB. That state is kept at every temperature. That parts the two spins' edges by 149 meV for holes and 1 meV for electrons. Once heat disorders the moments both spins would count alike, which can double a band's effective density of states and add up to (k/e) ln 2 to the size of its Seebeck coefficient.

Effective masses at 300 K and a net doping of 10¹⁷ per cm³, in mₑ (BoltzTraP2; the conductivity mass is the harmonic mean of three perpendicular axes; k and [u v w], a lattice direction within 8°, refer to the cell that was run, which may be oblique and unlike the conventional one, and directions in round brackets are Cartesian in its frame; ± is the largest change with a tenth of the k-points left out)
| State | Carriers | Edge at k | Valleys there, with spin | Band's width (eV) | Conductivity mass | Lightest | Heaviest | Density-of-states mass |
| --- | --- | --- | --- | --- | --- | --- | --- | --- |
| S19 | holes | (0.286, 0.056, 0.458) | 2 (this point's 4 copies count as 2, since barriers of under 15 meV part them) | 0.21 | 1.66 ± 0.03 | 0.89 along [0 0 −1] | 8.8 along [0 −1 0] | 2.1 |
| S19 | electrons | (0, 0, 0) | 2 | 0.44 | 0.607 ± 0.020 | 0.22 along [0 0 −1] | 14 along (0.98, 0.00, 0.21) | 1.4 |

The undoped crystal, with the gap for atoms at rest as these bands have it
| State | T (K) | Gap (eV) | N_c (per cm³) | N_v (per cm³) | Carriers of each kind (per cm³) |
| --- | --- | --- | --- | --- | --- |
| S19 | 300 | 0.94 | 4.3×10¹⁹ | 7.4×10¹⁹ | 7.3×10¹¹ |
| S19 | 600 | 0.94 | 1.2×10²⁰ | 2.5×10²⁰ | 2.0×10¹⁶ |
| S19 | 900 | 0.94 | 2.3×10²⁰ | 5.2×10²⁰ | 8.2×10¹⁷ |

The doped crystal at 300 K with one time between collisions (none for a conductivity mass over 3, and no Hall factor across an axis with such a mass)
| State | Carriers | Hall factor at 10¹⁷, for a field along the lightest, middle and heaviest axes |
| --- | --- | --- |
| S19 | holes | none, none, 0.95 |
| S19 | electrons | none, none, 1.00 |

No mobility from the Boltzmann equation
For holes and electrons: Moments that heat has disordered would scatter the carriers and change their bands, which this calculation leaves out.

Wall time and hardware
VASP, r²SCAN+U, the density and the bands at 182 k-points, with their fit; 24 atoms; 5356 s on 60 CPUs (Intel Xeon)
BoltzTraP2, four fits of the bands with their transport sums; 24 atoms; 12 s on 4 CPUs (AMD EPYC)
BoltzTraP2, one fit with the sums for the Hall factor; 24 atoms; 15 s on 16 CPUs (AMD EPYC)
